# A search for the first reaction for F1-1: Mn2Cu2Sn2O9

Its self-consistent runs, the preliminary ones and those for corrections included. Energies and band edges depend on the program, functional, cutoff and k-points. VASP's pressures are less well converged than its energies
| Program | Functional | Cutoff (eV) | Cell | Å³/atom | k-points | Energy (eV) | Pressure (GPa) | Largest force (eV/Å) |
| --- | --- | --- | --- | --- | --- | --- | --- | --- |
| VASP | r2scan+rvv10 (spin) | 500 | Sn2O4 | 12.091 | 15 | −83.33456 |  | 0.0493 |
| VASP | r2scan+rvv10 | 600 | Sn2O4 | 12.022 | 12 | −83.33614 | −0.017 | 0.0026 |
| VASP | r2scan+rvv10 | 600 | Sn2O4 | 12.022 | 42 | −83.34061 | 0.068 | 0.0047 |
| VASP | r2scan+rvv10 (spin) | 500 | O32Mn12Cu12 | 10.377 | 4 | −590.95398 |  | 0.3385 |
| VASP | r2scan+rvv10 (spin) | 600 | O32Mn12Cu12 | 9.955 | 4 | −592.22249 | 0.019 | 0.0120 |
| VASP | r2scan+rvv10 | 500 | O32Mn12Cu12 | 9.955 | 6 | −568.71748 |  | 0.2670 |
| VASP | r2scan+rvv10 (spin) | 500 | O32Mn12Cu12 | 9.955 | 6 | −592.10106 |  | 0.0236 |
| VASP | r2scan+rvv10 (spin) | 500 | O32Mn12Cu12 | 9.955 | 6 | −592.10105 |  | 0.0227 |
| VASP | r2scan+rvv10 (spin) | 500 | O32Mn12Cu12 | 9.955 | 6 | −592.10107 |  | 0.0237 |
| VASP | r2scan+rvv10 (spin) | 500 | O32Mn12Cu12 | 9.955 | 6 | −591.79950 |  | 0.0877 |
| VASP | r2scan+rvv10 (spin) | 500 | O32Mn12Cu12 | 11.360 | 4 | −585.77240 |  | 0.7540 |
| VASP | r2scan+rvv10 (spin) | 500 | O32Mn12Cu12 | 11.360 | 4 | −586.91173 |  | 0.6986 |
| VASP | r2scan+rvv10 (spin) | 500 | O32Mn12Cu12 | 11.360 | 6 | −586.24424 |  | 0.8192 |
| VASP | r2scan+rvv10 (spin) | 500 | O32Mn12Cu12 | 11.360 | 4 | −586.91172 |  | 0.6991 |
| VASP | r2scan+rvv10 (spin) | 600 | O32Mn12Cu12 | 9.955 | 10 | −592.21870 | −0.004 | 0.0129 |
| VASP | r2scan+rvv10 (spin) | 500 | Sn4Mn4O16 | 10.534 | 8 | −302.06195 |  | 0.0980 |
| VASP | r2scan+rvv10 (spin) | 600 | Sn4Mn4O16 | 10.446 | 8 | −302.14793 | 0.056 | 0.0059 |
| VASP | r2scan+rvv10 | 500 | Sn4Mn4O16 | 10.446 | 8 | −293.01858 |  | 0.5413 |
| VASP | r2scan+rvv10 (spin) | 500 | Sn4Mn4O16 | 10.446 | 8 | −302.07311 |  | 0.0203 |
| VASP | r2scan+rvv10 (spin) | 500 | Sn4Mn4O16 | 10.446 | 8 | −302.02545 |  | 0.0520 |
| VASP | r2scan+rvv10 (spin) | 500 | Sn4Mn4O16 | 10.446 | 8 | −302.06972 |  | 0.0242 |
| VASP | r2scan+rvv10 (spin) | 600 | Sn4Mn4O16 | 10.446 | 24 | −302.15065 | 0.192 | 0.0062 |
| VASP | r2scan+rvv10 (spin) | 500 | Cu2O2 | 10.677 | 42 | −35.73753 |  | 0.0055 |
| VASP | r2scan+rvv10 (spin) | 600 | Cu2O2 | 10.638 | 57 | −35.72753 | −0.045 | 0.0028 |
| VASP | r2scan+rvv10 | 500 | Cu2O2 | 10.638 | 86 | −35.61277 |  | 0.0047 |
| VASP | r2scan+rvv10 (spin) | 500 | Cu2O2 | 10.638 | 86 | −35.73979 |  | 0.0046 |
| VASP | r2scan+rvv10 (spin) | 500 | Cu2O2 | 10.638 | 86 | −35.78829 |  | 0.0045 |
| VASP | r2scan+rvv10 (spin) | 500 | Cu4O4 | 10.638 | 48 | −71.57900 |  | 0.0021 |
| VASP | r2scan+rvv10 (spin) | 500 | Cu4O4 | 10.638 | 48 | −71.57279 |  | 0.0023 |
| VASP | r2scan+rvv10 (spin) | 500 | Cu4O4 | 10.638 | 50 | −71.60524 |  | 0.1669 |
| VASP | r2scan+rvv10 (spin) | 500 | Cu2O2 | 10.638 | 95 | −35.73916 |  | 0.0037 |
| VASP | r2scan+rvv10 (spin) | 500 | Cu8O8 | 10.638 | 24 | −143.19536 |  | 0.0030 |
| VASP | r2scan+rvv10 (spin) | 500 | Cu4O4 | 10.638 | 44 | −71.63951 |  | 0.0031 |
| VASP | r2scan+rvv10 (spin) | 500 | Cu2O2 | 10.638 | 88 | −35.73870 |  | 0.0046 |
| VASP | r2scan+rvv10 (spin) | 600 | Cu4O4 | 10.656 | 21 | −71.61366 | 0.119 | 0.0061 |
| VASP | r2scan+rvv10 | 600 | Cu2O2 | 10.624 | 57 | −35.60778 | −0.084 | 0.0118 |
| VASP | r2scan+rvv10 (spin) | 600 | Cu4O4 | 10.656 | 58 | −71.61347 | −0.109 | 0.0073 |
| VASP | r2scan+rvv10 | 600 | Cu2O2 | 10.624 | 694 | −35.60685 | −0.073 | 0.0123 |
| VASP | r2scan+rvv10 (spin) | 500 | Mn16O24 | 10.415 | 4 | −453.12808 |  | 4.1524 |
| VASP | r2scan+rvv10 (spin) | 600 | Mn16O24 | 10.373 | 4 | −480.54114 | −0.032 | 0.0268 |
| VASP | r2scan+rvv10 (spin) | 500 | Mn16O24 | 10.373 | 7 | −478.94464 |  | 0.3847 |
| VASP | r2scan+rvv10 (spin) | 500 | Mn16O24 | 10.373 | 7 | −480.37011 |  | 0.0348 |
| VASP | r2scan+rvv10 (spin) | 500 | Mn16O24 | 10.373 | 14 | −479.34911 |  | 0.3765 |
| VASP | r2scan+rvv10 (spin) | 600 | Mn16O24 | 10.333 | 10 | −479.89229 | 0.032 | 0.0321 |
| VASP | r2scan+rvv10 (spin) | 600 | Mn16O24 | 10.373 | 11 | −480.52869 | −0.057 | 0.0256 |
| VASP | r2scan+rvv10 (spin) | 600 | Mn16O24 | 10.333 | 21 | −479.89229 | 0.032 | 0.0319 |
| VASP | r2scan+rvv10 (spin) | 500 | Sn12O24 | 12.013 | 6 | −499.65001 |  | 0.0406 |
| VASP | r2scan+rvv10 | 600 | Sn12O24 | 11.934 | 6 | −499.66321 | 0.078 | 0.0116 |
| VASP | r2scan+rvv10 | 600 | Sn12O24 | 11.934 | 18 | −499.67825 | 0.017 | 0.0098 |
| VASP | r2scan+rvv10 | 600 | C1O2 | 650.000 | 1 | −25.19194 | −0.000 | 0.0065 |
| VASP | r2scan+rvv10 | 600 | C1O2 | 650.000 | 1 | −25.19194 | −0.000 | 0.0066 |
| VASP | r2scan+rvv10 (spin) | 500 | C4O8 | 17.268 | 4 | −101.83379 |  | 0.3835 |
| VASP | r2scan+rvv10 | 600 | C4O8 | 13.412 | 4 | −102.13508 | −0.073 | 0.0234 |
| VASP | r2scan+rvv10 | 600 | C4O8 | 13.446 | 4 | −102.13466 | −0.009 | 0.0005 |
| VASP | r2scan+rvv10 | 600 | C4O8 | 13.446 | 15 | −102.13500 | −0.185 | 0.0004 |
| VASP | r2scan+rvv10 (spin) | 500 | C4O8 | 14.733 | 6 | −102.00402 |  | 0.3249 |
| VASP | r2scan+rvv10 | 600 | C4O8 | 13.441 | 4 | −102.13432 | −0.039 | 0.0099 |
| VASP | r2scan+rvv10 | 600 | C4O8 | 13.441 | 15 | −102.13514 | −0.208 | 0.0097 |
| VASP | r2scan+rvv10 (spin) | 500 | C2O4 | 14.759 | 18 | −50.96311 |  | 0.3321 |
| VASP | r2scan+rvv10 | 600 | C2O4 | 13.429 | 15 | −51.01568 | −0.078 | 0.0307 |
| VASP | r2scan+rvv10 | 600 | C2O4 | 13.429 | 60 | −51.01582 | −0.233 | 0.0301 |
| VASP | r2scan+rvv10 (spin) | 500 | Cu6Mn2O8 | 10.965 | 12 | −160.46495 |  | 0.2362 |
| VASP | r2scan+rvv10 (spin) | 600 | Cu6Mn2O8 | 10.842 | 12 | −160.69533 | −0.111 | 0.0052 |
| VASP | r2scan+rvv10 (spin) | 600 | Cu6Mn2O8 | 10.842 | 38 | −160.69600 | −0.031 | 0.0053 |
| VASP | r2scan+rvv10 | 500 | Cu6Mn2O8 | 10.842 | 18 | −156.36164 |  | 0.2980 |
| VASP | r2scan+rvv10 (spin) | 500 | Cu6Mn2O8 | 10.842 | 18 | −160.69996 |  | 0.0270 |
| VASP | r2scan+rvv10 (spin) | 500 | Cu6Mn2O8 | 10.842 | 18 | −160.69996 |  | 0.0248 |
| VASP | r2scan+rvv10 (spin) | 500 | Cu6Mn2O8 | 10.842 | 18 | −160.69843 |  | 0.0235 |
| VASP | r2scan+rvv10 (spin) | 500 | Cu12Mn4O16 | 10.842 | 14 | −321.15024 |  | 0.1934 |
| VASP | r2scan+rvv10 (spin) | 500 | Cu6Mn2O8 | 10.842 | 21 | −160.69886 |  | 0.0243 |
| VASP | r2scan+rvv10 (spin) | 500 | Cu12Mn4O16 | 10.842 | 12 | −320.05165 |  | 0.2803 |
| VASP | r2scan+rvv10 (spin) | 500 | Cu6Mn2O8 | 10.842 | 20 | −160.69890 |  | 0.0241 |
| VASP | r2scan+rvv10 (spin) | 600 | Cu6Mn2O8 | 10.842 | 32 | −160.69613 | −0.103 | 0.0059 |
